# Carrier masses: YMnCNO3, polymorph S3

The nominal charges in YMnCNO3 are Y +3, Mn +2, C +4, N -3 and O -2.

Band edges (VASP, r²SCAN+U without spin–orbit coupling; interpolated by BoltzTraP2)
| State | Share that it stands for at 300 K | k-points | Valence top (eV) | Conduction bottom (eV) | Gap (eV) | Fit's miss at held-out points (meV) |
| --- | --- | --- | --- | --- | --- | --- |
| S3 | 1.00 | 158 | 4.414 | 7.279 | 2.865 | 0.2 |

Spins
U − J is 1.8 eV on Mn d, as fixed by matching HSE06's moment in this compound. The moments were started opposed, as in the lowest of the calculated orders, and the cell ended with 0.0 μB. That state is kept at every temperature.

Effective masses at 300 K and a net doping of 10¹⁷ per cm³, in mₑ (BoltzTraP2; the conductivity mass is the harmonic mean of three perpendicular axes; k and [u v w], a lattice direction within 8°, refer to the cell that was run, which may be oblique and unlike the conventional one, and directions in round brackets are Cartesian in its frame; ± is the largest change with a tenth of the k-points left out)
| State | Carriers | Edge at k | Valleys there, with spin | Band's width (eV) | Conductivity mass | Lightest | Heaviest | Density-of-states mass |
| --- | --- | --- | --- | --- | --- | --- | --- | --- |
| S3 | holes | (0.5, 0, 0.5) | 2 | 0.19 | 13.3 ± 0.1 | 8.0 along [0 1 0] | over 30 along [0 −1 2] | 8.8 |
| S3 | electrons | (0, 0, 0) | 2 | 0.55 | 1.49 ± 0.01 | 1.2 along (−0.04, 0.98, −0.17) | 1.9 along [0 0 1] | 1.2 |

The undoped crystal, with the gap for atoms at rest as these bands have it
| State | T (K) | Gap (eV) | N_c (per cm³) | N_v (per cm³) | Carriers of each kind (per cm³) |
| --- | --- | --- | --- | --- | --- |
| S3 | 300 | 2.86 | 3.5×10¹⁹ | 6.6×10²⁰ | 1.3×10⁻⁴ |
| S3 | 600 | 2.86 | 1.3×10²⁰ | 1.6×10²¹ | 4.2×10⁸ |
| S3 | 900 | 2.86 | 2.9×10²⁰ | 2.4×10²¹ | 7.9×10¹² |

The doped crystal at 300 K with one time between collisions (none for a conductivity mass over 3, and no Hall factor across an axis with such a mass)
| State | Carriers | Hall factor at 10¹⁷, for a field along the lightest, middle and heaviest axes |
| --- | --- | --- |
| S3 | electrons | 1.05, 1.08, 1.01 |

No mobility from the Boltzmann equation
For holes and electrons: Moments that heat has disordered would scatter the carriers and change their bands, which this calculation leaves out.

Wall time and hardware
VASP, r²SCAN+U, the density and the bands at 158 k-points, with their fit; 28 atoms; 5722 s on 16 CPUs (AMD EPYC)
BoltzTraP2, four fits of the bands with their transport sums; 28 atoms; 28 s on 4 CPUs (AMD EPYC)
BoltzTraP2, one fit with the sums for the Hall factor; 28 atoms; 19 s on 16 CPUs (AMD EPYC)
